# Inelastic neutron scattering: TlPd2Cl5, polymorph S7

The nominal charges in TlPd2Cl5 are Tl +1, Pd +2 and Cl -1.

Inelastic neutron scattering of polymorph S7: peaks of a powder's coherent one-phonon spectrum at 20 K, from the learned potential's phonons, averaged over Q from 2 to 10 1/Å
A peak is a bin, 0.61 meV wide, that stands over three combined standard errors above the dip between it and any higher one. The search starts after the first bin that lies wholly above 0.1 THz, and at most the ten highest are listed.
| Energy (meV) | THz | S (fm² per meV and atom) | Standard error of S over ten batches of directions |
| --- | --- | --- | --- |
| 2.1 | 0.52 | 1.0532 | ±0.0361 |
| 5.2 | 1.25 | 0.5183 | ±0.0080 |
| 6.4 | 1.55 | 0.4562 | ±0.0099 |
| 9.5 | 2.29 | 0.4238 | ±0.0106 |
| 10.7 | 2.58 | 0.2103 | ±0.0071 |
| 11.9 | 2.87 | 0.2632 | ±0.0076 |
| 13.7 | 3.32 | 0.3402 | ±0.0056 |
| 16.2 | 3.91 | 0.3369 | ±0.0064 |
| 21.0 | 5.09 | 0.2277 | ±0.0043 |
| 22.9 | 5.53 | 0.2744 | ±0.0049 |

Limits and warnings
The bars cover the sampling alone. Incoherent scattering, absorption, scattering by several phonons and the modes' widths are left out, as is which Q and E an instrument can reach.
With the force constants interpolated between the supercell's own wave vectors, S7 has imaginary modes down to 0.13i THz, which are left out of any sum that meets them. At q = (−1/4, 0, −3/8) in the conventional cell's reciprocal axes, interpolation gives 0.13i THz, and a supercell that holds that wave vector gives 0.18 THz. So that mode is an artefact of the interpolation.
For Tl in S7 45% of the rms force isn't harmonic at 300 K, so that element's motion is rough from there.
No separate long-range electric term is added to the phonons, so the splitting of longitudinal from transverse optical modes is missing at Γ and rough near it.

Wall time and hardware
The phonons, the pair distributions and the neutron spectra together, in the learned potential, for S7 (32 atoms in the cell): 27 s on one H100 and 20 CPU cores, both shared with up to five other calculations.
